# A pull to the peak of the stress for F1-1: BaReMo5

Its self-consistent runs, the preliminary ones and those for corrections included. Energies and band edges depend on the cutoff and k-points, and different programs and functionals share no zero
| Program | Functional | Cutoff (eV) | Cell | Å³/atom | k-points | Energy (eV) | Pressure (GPa) | Largest force (eV/Å) |
| --- | --- | --- | --- | --- | --- | --- | --- | --- |
| Our DFT code | r2scan+rvv10 | 500 | Ba6Mo30Re6 | 21.639 | 15 | −250021.88872 | −0.001 | 0.0038 |
| Our DFT code | r2scan+rvv10 | 500 | Ba6Mo30Re6 | 21.639 | 25 | −250021.93181 | −0.007 | 0.0433 |
| Our DFT code | r2scan+rvv10 | 500 | Ba6Mo30Re6 | 21.733 | 21 | −250021.89729 | 0.417 | 0.0007 |
| Our DFT code | r2scan+rvv10 | 500 | Ba6Mo30Re6 | 22.042 | 21 | −250021.85894 | −1.167 | 0.0007 |
| Our DFT code | r2scan+rvv10 | 500 | Ba6Mo30Re6 | 21.825 | 21 | −250021.90493 | −0.065 | 0.0004 |
| Our DFT code | r2scan+rvv10 | 500 | Ba6Mo30Re6 | 21.823 | 21 | −250021.90495 | −0.050 | 0.0015 |
| Our DFT code | r2scan+rvv10 | 500 | Ba6Mo30Re6 | 22.371 | 21 | −250021.82769 | −0.042 | 0.0004 |
| Our DFT code | r2scan+rvv10 | 500 | Ba6Mo30Re6 | 22.404 | 21 | −250021.82887 | −0.204 | 0.0004 |
| Our DFT code | r2scan+rvv10 | 500 | Ba6Mo30Re6 | 22.412 | 21 | −250021.82884 | −0.241 | 0.0013 |
| Our DFT code | r2scan+rvv10 | 500 | Ba6Mo30Re6 | 23.192 | 21 | −250021.58957 | −0.344 | 0.0004 |
| Our DFT code | r2scan+rvv10 | 500 | Ba6Mo30Re6 | 23.218 | 21 | −250021.58995 | −0.459 | 0.0008 |
| Our DFT code | r2scan+rvv10 | 500 | Ba6Mo30Re6 | 24.020 | 21 | −250021.21261 | −0.551 | 0.0004 |
| Our DFT code | r2scan+rvv10 | 500 | Ba6Mo30Re6 | 24.043 | 21 | −250021.21292 | −0.641 | 0.0003 |
| Our DFT code | r2scan+rvv10 | 500 | Ba6Mo30Re6 | 24.865 | 21 | −250021.13043 | 0.592 | 0.0004 |
| Our DFT code | r2scan+rvv10 | 500 | Ba6Mo30Re6 | 25.031 | 21 | −250021.15090 | 0.003 | 0.0005 |
| Our DFT code | r2scan+rvv10 | 500 | Ba6Mo30Re6 | 25.043 | 21 | −250021.15090 | −0.036 | 0.0001 |
| Our DFT code | r2scan+rvv10 | 500 | Ba6Mo30Re6 | 23.631 | 21 | −250021.41762 | −0.577 | 0.0019 |
| Our DFT code | r2scan+rvv10 | 500 | Ba6Mo30Re6 | 23.629 | 21 | −250021.41763 | −0.563 | 0.0014 |
| Our DFT code | r2scan+rvv10 | 500 | Ba6Mo30Re6 | 24.454 | 21 | −250021.15417 | 0.466 | 0.0001 |
| Our DFT code | r2scan+rvv10 | 500 | Ba6Mo30Re6 | 24.594 | 21 | −250021.16862 | −0.041 | 0.0001 |
| Our DFT code | r2scan+rvv10 | 500 | Ba6Mo30Re6 | 24.602 | 21 | −250021.16861 | −0.068 | 0.0005 |
| Our DFT code | r2scan+rvv10 | 500 | Ba6Mo30Re6 | 23.836 | 21 | −250021.31878 | −0.617 | 0.0003 |
| Our DFT code | r2scan+rvv10 | 500 | Ba6Mo30Re6 | 24.250 | 21 | −250021.17231 | 0.360 | 0.0001 |
| Our DFT code | r2scan+rvv10 | 500 | Ba6Mo30Re6 | 24.371 | 21 | −250021.18304 | −0.075 | 0.0006 |
| Our DFT code | r2scan+rvv10 | 500 | Ba6Mo30Re6 | 24.378 | 21 | −250021.18302 | −0.101 | 0.0004 |
